# Excerpts of the DFT runs: Cs8Na8LiGaCuAgCl20

Calculated with VASP (r²SCAN+rVV10).

The nominal charges in Cs8Na8LiGaCuAgCl20 are Cs +1, Na +1, Li +1, Ga +1, Cu +1, Ag +1 and Cl -1.

VASP, the last line of OSZICAR for every state that had DFT:
polymorph F2, state F1-1, 40 atoms: 1 F= -.47421933E+03 E0= -.47421933E+03  d E =-.274888E-74
    E0 / atoms = -474.21933 / 40 = -11.85548 eV
polymorph F2, state F2-1, 40 atoms: 1 F= -.47421916E+03 E0= -.47421916E+03  d E =-.992757E-11
    E0 / atoms = -474.21916 / 40 = -11.85548 eV
polymorph F2, state F1-2, 40 atoms: 1 F= -.47418439E+03 E0= -.47418439E+03  d E =-.133212E-70
    E0 / atoms = -474.18439 / 40 = -11.85461 eV
polymorph F2, state F1-6, 40 atoms: 1 F= -.47408562E+03 E0= -.47408562E+03  d E =-.363992E-82
    E0 / atoms = -474.08562 / 40 = -11.85214 eV
polymorph F2, state F2-8, 40 atoms: 1 F= -.47405899E+03 E0= -.47405899E+03  d E =-.208511E-34
    E0 / atoms = -474.05899 / 40 = -11.85147 eV
polymorph F2, state F2-50, 40 atoms: 1 F= -.47402921E+03 E0= -.47402921E+03  d E =-.509550E-51
    E0 / atoms = -474.02921 / 40 = -11.85073 eV
polymorph S227, state S227, 40 atoms: 1 F= -.47389160E+03 E0= -.47389160E+03  d E =-.282713E-21
    E0 / atoms = -473.89160 / 40 = -11.84729 eV
polymorph F2, state F1-8, 40 atoms: 1 F= -.47388945E+03 E0= -.47388945E+03  d E =-.831222E-25
    E0 / atoms = -473.88945 / 40 = -11.84724 eV
polymorph S353, state S353, 40 atoms: 1 F= -.47383287E+03 E0= -.47383287E+03  d E =-.702281E-11
    E0 / atoms = -473.83287 / 40 = -11.84582 eV
polymorph F3, state F3-1, 40 atoms: 1 F= -.47381621E+03 E0= -.47381621E+03  d E =-.818711E-13
    E0 / atoms = -473.81621 / 40 = -11.84541 eV
polymorph S250, state S250, 40 atoms: 1 F= -.47378198E+03 E0= -.47378198E+03  d E =-.103443E-27
    E0 / atoms = -473.78198 / 40 = -11.84455 eV
polymorph F2, state F2-134, 40 atoms: 1 F= -.47377653E+03 E0= -.47377653E+03  d E =-.913387E-15
    E0 / atoms = -473.77653 / 40 = -11.84441 eV
polymorph S412, state S412, 40 atoms: 1 F= -.47377204E+03 E0= -.47377204E+03  d E =-.675934E-48
    E0 / atoms = -473.77204 / 40 = -11.84430 eV
polymorph S423, state S423, 40 atoms: 1 F= -.47376577E+03 E0= -.47376577E+03  d E =-.856765E-46
    E0 / atoms = -473.76577 / 40 = -11.84414 eV
polymorph F3, state F3-21, 40 atoms: 1 F= -.47374782E+03 E0= -.47374782E+03  d E =-.548097E-13
    E0 / atoms = -473.74782 / 40 = -11.84370 eV
polymorph S383, state S383, 40 atoms: 1 F= -.47372752E+03 E0= -.47372752E+03  d E =-.178983E-23
    E0 / atoms = -473.72752 / 40 = -11.84319 eV
polymorph F3, state F3-125, 40 atoms: 1 F= -.47370428E+03 E0= -.47370428E+03  d E =-.595770E-12
    E0 / atoms = -473.70428 / 40 = -11.84261 eV
polymorph F3, state S339, 40 atoms: 1 F= -.47367212E+03 E0= -.47367212E+03  d E =-.137613E-24
    E0 / atoms = -473.67212 / 40 = -11.84180 eV
polymorph F3, state F3-201, 40 atoms: 1 F= -.47362996E+03 E0= -.47362996E+03  d E =-.319924E-70
    E0 / atoms = -473.62996 / 40 = -11.84075 eV
polymorph S839, state S839, 40 atoms: 1 F= -.47344220E+03 E0= -.47344220E+03  d E =-.264618E-16
    E0 / atoms = -473.44220 / 40 = -11.83605 eV
polymorph F2, state F1-SQS, 40 atoms: 1 F= -.47326051E+03 E0= -.47326051E+03  d E =-.157375E-54
    E0 / atoms = -473.26051 / 40 = -11.83151 eV
polymorph S2202, state S2202, 40 atoms: 1 F= -.47263571E+03 E0= -.47263571E+03  d E =-.109228E-41
    E0 / atoms = -472.63571 / 40 = -11.81589 eV
The same for the competing phases that are in no reaction up to 1200 K:
ClLi (a lone molecule), 2 atoms: 1 F= -.11703143E+02 E0= -.11703143E+02  d E =-.400575E-47
    E0 / atoms = -11.70314 / 2 = -5.85157 eV
ClNa (a lone molecule), 2 atoms: 1 F= -.10822430E+02 E0= -.10822430E+02  d E =-.347209E-23
    E0 / atoms = -10.82243 / 2 = -5.41122 eV
ClCs (a lone molecule), 2 atoms: 1 F= -.34589210E+02 E0= -.34589210E+02  d E =-.124188E-19
    E0 / atoms = -34.58921 / 2 = -17.29461 eV

VASP's OSZICAR for state F2-1:
       N       E                     dE             d eps       ncg     rms          rms(c)
DAV:   1    -0.474617392733E+03   -0.47462E+03   -0.11794E+01  5712   0.186E+01    0.835E+00
DAV:   2    -0.474244915877E+03    0.37248E+00   -0.45803E+00  5328   0.208E+01    0.502E+00
DAV:   3    -0.474222660481E+03    0.22255E-01   -0.11081E+00  7158   0.466E+00    0.313E+00
DAV:   4    -0.474221613157E+03    0.10473E-02   -0.89667E-02  6408   0.101E+00    0.202E+00
DAV:   5    -0.474221278548E+03    0.33461E-03   -0.39368E-02  6878   0.957E-01    0.124E+00
DAV:   6    -0.474220020237E+03    0.12583E-02   -0.14280E-02  6904   0.662E-01    0.752E-01
DAV:   7    -0.474219415984E+03    0.60425E-03   -0.84928E-03  7054   0.557E-01    0.228E-01
DAV:   8    -0.474219331623E+03    0.84361E-04   -0.31645E-03  6312   0.412E-01    0.260E-01
DAV:   9    -0.474219124886E+03    0.20674E-03   -0.66718E-04  5870   0.771E-02    0.467E-02
DAV:  10    -0.474219208388E+03   -0.83502E-04   -0.28177E-04  5520   0.890E-02    0.141E-01
DAV:  11    -0.474219138847E+03    0.69541E-04   -0.56242E-05  4654   0.290E-02    0.126E-02
DAV:  12    -0.474219177858E+03   -0.39011E-04   -0.63879E-06  3632   0.203E-02    0.630E-02
DAV:  13    -0.474219150760E+03    0.27098E-04   -0.54549E-06  3534   0.111E-02    0.495E-03
DAV:  14    -0.474219160547E+03   -0.97866E-05   -0.21399E-06  3440   0.990E-03
   1 F= -.47421916E+03 E0= -.47421916E+03  d E =-.992757E-11

VASP's OUTCAR for state F2-1, positions and forces, with the atoms in the order Li Na Na Na Na Na Na Na Na Cl Cl Cl Cl Cl Cl Cl Cl Cl Cl Cl Cl Cl Cl Cl Cl Cl Cl Cl Cl Cu Ga Ag Cs Cs Cs Cs Cs Cs Cs Cs:
 POSITION                                       TOTAL-FORCE (eV/Angst)
 -----------------------------------------------------------------------------------
     -0.60990     -0.32171     11.92732        -0.001048     -0.014855      0.004727
      0.81501      2.40208      9.21324        -0.001034     -0.002730     -0.005648
      5.53369     -2.20016     12.19264         0.002102     -0.007896      0.002657
      1.64869      8.92491      2.51855        -0.007011      0.003542     -0.009412
      3.64146      1.76831      6.53453        -0.003267      0.006740      0.001232
     -1.92906      3.36459      6.40381        -0.001217     -0.000116     -0.003219
      1.68803      5.20628      6.11701         0.001176     -0.020000      0.001527
      2.97734     -1.09535      9.51607        -0.001536      0.001551      0.006194
     -2.81416      0.74160      9.28812        -0.001335     -0.002145     -0.001278
     -1.81260      3.35877      9.17714         0.001231      0.005679      0.001516
      8.82132      7.88697      0.06546         0.000714      0.001778      0.010759
      3.54291      1.51766      9.19291         0.000615      0.003587      0.002084
      1.54630      4.45238     10.90330        -0.005335     -0.016202     -0.020365
      2.71694      0.18418      0.52107        -0.005334     -0.003206      0.000296
     -2.85313      0.53180     12.08989         0.001793      0.002978      0.003669
      7.77096      3.87163      3.54409         0.006106      0.011073      0.000846
      2.78631     -2.22526     11.93144         0.009982      0.019775     -0.003592
      4.28538      3.58534      1.00156         0.002819      0.002298      0.003208
      1.34796      6.32715      3.67874        -0.007309     -0.005495      0.000364
     -0.42469      0.15906      2.82066        -0.006970     -0.006826      0.002791
      6.22673      0.80739      6.38732         0.001424     -0.003731     -0.006017
      4.65237      7.97056      2.12492         0.013745      0.003397      0.018149
      2.94536     -0.04146      4.68548         0.000901     -0.000977     -0.001106
      0.89375      2.70884      6.55167        -0.002770     -0.000744     -0.005001
     -1.18071      6.08556      6.26537        -0.000682      0.001450     -0.011558
      5.65379     -1.97265      9.30092        -0.001727     -0.002286     -0.002783
      4.30067      4.23963      5.73692        -0.000117      0.005634      0.004325
      2.06317      7.28282      7.67965        -0.000590     -0.001203     -0.000174
      0.06557     -0.13292      9.66278        -0.000400     -0.005368      0.000193
      5.51427      8.65061      0.20340         0.000704     -0.000906      0.004721
     -1.15039      6.25232      3.86176         0.000615      0.004016      0.002681
      7.36372      8.03703      2.27266         0.003441      0.006885     -0.001730
      2.43111      6.14629      0.20438        -0.006530      0.002042      0.000031
      4.35469      5.02941      9.14309        -0.000772      0.001621     -0.004110
      1.76383      2.77756      3.10265        -0.002964     -0.002973      0.003403
      7.18713      4.82316      0.20636         0.002032      0.001611     -0.001366
      0.04743     -0.70796      6.20723        -0.000277      0.003982     -0.002310
      5.57195      1.15132      2.85261         0.003503      0.001906     -0.000229
     -0.70200      6.70006      9.66241         0.006388      0.005698      0.004202
      4.82108      7.74743      5.67175        -0.001067      0.000415      0.000326
 -----------------------------------------------------------------------------------
    total drift:                               -0.020425     -0.004479      0.008320
